# Phonons of HfMoF7 in DFT: HfMo3F22

Calculated with VASP (r²SCAN+rVV10) and phonopy.

## The displacements

| Run | Atom | Displacement (Å) | Energy above the undisplaced cell (meV) | Restoring force over displacement (eV/Å²) | Electronic steps |
| --- | --- | --- | --- | --- | --- |
| 1 | F 1 | −0.0036 0.0144 0.0135 | 2.51 | 12.238 | 24 |
| 2 | F 1 | −0.0036 −0.0144 0.0135 | 0.99 | 5.120 | 22 |
| 3 | F 1 | 0.0190 −0.0064 0.0000 | 1.91 | 9.526 | 22 |
| 4 | F 5 | −0.0036 0.0144 0.0135 | 1.05 | 5.181 | 21 |
| 5 | F 5 | −0.0036 −0.0144 0.0135 | 2.46 | 12.527 | 22 |
| 6 | F 5 | 0.0190 −0.0064 0.0000 | 2.51 | 12.725 | 22 |
| 7 | F 9 | −0.0036 0.0144 0.0135 | 3.93 | 19.661 | 24 |
| 8 | F 9 | −0.0036 −0.0144 0.0135 | 0.67 | 3.387 | 22 |
| 9 | F 9 | 0.0190 −0.0064 0.0000 | 1.59 | 7.957 | 23 |
| 10 | F 11 | −0.0036 0.0144 0.0135 | 0.69 | 3.450 | 22 |
| 11 | F 11 | −0.0036 −0.0144 0.0135 | 3.91 | 19.609 | 22 |
| 12 | F 11 | 0.0190 −0.0064 0.0000 | 1.16 | 5.848 | 22 |
| 13 | F 13 | −0.0036 0.0144 0.0135 | 0.80 | 3.898 | 22 |
| 14 | F 13 | −0.0036 −0.0144 0.0135 | 0.89 | 4.652 | 21 |
| 15 | F 13 | 0.0190 −0.0064 0.0000 | 3.11 | 15.616 | 23 |
| 16 | F 17 | −0.0036 0.0144 0.0135 | 0.91 | 4.642 | 23 |
| 17 | F 17 | −0.0036 −0.0144 0.0135 | 0.80 | 3.858 | 22 |
| 18 | F 17 | 0.0190 −0.0064 0.0000 | 3.29 | 16.550 | 22 |
| 19 | F 21 | −0.0036 0.0144 0.0135 | 1.29 | 5.244 | 22 |
| 20 | F 21 | −0.0036 −0.0144 0.0135 | 3.73 | 18.615 | 22 |
| 21 | F 21 | 0.0190 −0.0064 0.0000 | 0.94 | 4.414 | 22 |
| 22 | F 23 | −0.0036 0.0144 0.0135 | 3.71 | 18.597 | 23 |
| 23 | F 23 | −0.0036 −0.0144 0.0135 | 0.85 | 5.078 | 22 |
| 24 | F 23 | 0.0190 −0.0064 0.0000 | 0.87 | 5.333 | 22 |
| 25 | Mo 29 | −0.0036 0.0144 0.0135 | 5.51 | 27.580 | 22 |
| 26 | Mo 29 | −0.0036 −0.0144 0.0135 | 5.13 | 25.751 | 22 |
| 27 | Mo 29 | 0.0190 −0.0064 0.0000 | 5.49 | 27.543 | 22 |
| 28 | Mo 31 | −0.0036 0.0144 0.0135 | 5.16 | 25.830 | 23 |
| 29 | Mo 31 | −0.0036 −0.0144 0.0135 | 5.48 | 27.501 | 24 |
| 30 | Mo 31 | 0.0190 −0.0064 0.0000 | 5.28 | 26.490 | 22 |
| 31 | Hf 33 | −0.0036 0.0144 0.0135 | 5.39 | 27.480 | 22 |
| 32 | Hf 33 | −0.0036 −0.0144 0.0135 | 5.60 | 27.509 | 21 |
| 33 | Hf 33 | 0.0190 −0.0064 0.0000 | 5.58 | 27.664 | 22 |
| 34 | F 1 | 0.0036 −0.0144 −0.0135 | 2.43 | 12.494 | 22 |
| 35 | F 1 | 0.0036 0.0144 −0.0135 | 1.06 | 5.163 | 22 |
| 36 | F 1 | −0.0190 0.0064 −0.0000 | 1.94 | 9.683 | 21 |
| 37 | F 5 | 0.0036 −0.0144 −0.0135 | 1.01 | 5.094 | 22 |
| 38 | F 5 | 0.0036 0.0144 −0.0135 | 2.52 | 12.333 | 23 |
| 39 | F 5 | −0.0190 0.0064 −0.0000 | 2.51 | 12.353 | 24 |
| 40 | F 13 | 0.0036 −0.0144 −0.0135 | 0.77 | 3.946 | 22 |
| 41 | F 13 | 0.0036 0.0144 −0.0135 | 0.95 | 4.580 | 22 |
| 42 | F 13 | −0.0190 0.0064 −0.0000 | 3.23 | 16.102 | 22 |
| 43 | F 17 | 0.0036 −0.0144 −0.0135 | 0.94 | 4.661 | 22 |
| 44 | F 17 | 0.0036 0.0144 −0.0135 | 0.75 | 3.928 | 22 |
| 45 | F 17 | −0.0190 0.0064 −0.0000 | 3.26 | 16.193 | 22 |
| 46 | F 21 | 0.0036 −0.0144 −0.0135 | 0.79 | 5.163 | 22 |
| 47 | F 21 | 0.0036 0.0144 −0.0135 | 3.72 | 18.645 | 22 |
| 48 | F 21 | −0.0190 0.0064 −0.0000 | 0.84 | 4.517 | 22 |
| 49 | F 23 | 0.0036 −0.0144 −0.0135 | 3.72 | 18.615 | 22 |
| 50 | F 23 | 0.0036 0.0144 −0.0135 | 1.20 | 5.237 | 22 |
| 51 | F 23 | −0.0190 0.0064 −0.0000 | 1.26 | 5.305 | 22 |
| 52 | Hf 33 | 0.0036 −0.0144 −0.0135 | 5.59 | 27.481 | 22 |
| 53 | Hf 33 | 0.0036 0.0144 −0.0135 | 5.38 | 27.460 | 22 |
| 54 | Hf 33 | −0.0190 0.0064 −0.0000 | 5.51 | 27.833 | 22 |
| 55 | F 9 | 0.0036 −0.0144 −0.0135 | 3.93 | 19.660 | 23 |
| 56 | F 9 | 0.0036 0.0144 −0.0135 | 0.67 | 3.387 | 22 |
| 57 | F 9 | −0.0190 0.0064 −0.0000 | 1.58 | 7.957 | 22 |
| 58 | F 11 | 0.0036 −0.0144 −0.0135 | 0.69 | 3.450 | 21 |
| 59 | F 11 | 0.0036 0.0144 −0.0135 | 3.91 | 19.609 | 23 |
| 60 | F 11 | −0.0190 0.0064 −0.0000 | 1.16 | 5.849 | 22 |
| 61 | Mo 29 | 0.0036 −0.0144 −0.0135 | 5.51 | 27.584 | 23 |
| 62 | Mo 29 | 0.0036 0.0144 −0.0135 | 5.13 | 25.752 | 24 |
| 63 | Mo 29 | −0.0190 0.0064 −0.0000 | 5.50 | 27.544 | 23 |
| 64 | Mo 31 | 0.0036 −0.0144 −0.0135 | 5.16 | 25.828 | 22 |
| 65 | Mo 31 | 0.0036 0.0144 −0.0135 | 5.48 | 27.498 | 22 |
| 66 | Mo 31 | −0.0190 0.0064 −0.0000 | 5.29 | 26.489 | 21 |

## The run that the report quotes

```
DAV:  16    -0.499565106411E+03    0.35247E-03   -0.84923E-04  9424   0.292E-01    0.322E-01
DAV:  17    -0.499564839661E+03    0.26675E-03   -0.18175E-03  9020   0.280E-01    0.565E-02
DAV:  18    -0.499564816082E+03    0.23579E-04   -0.37115E-04  9448   0.114E-01    0.365E-02
DAV:  19    -0.499564797790E+03    0.18293E-04   -0.44229E-05  9620   0.560E-02    0.185E-02
DAV:  20    -0.499564792594E+03    0.51961E-05   -0.18906E-05  7992   0.245E-02    0.395E-02
DAV:  21    -0.499564795752E+03   -0.31583E-05   -0.11848E-05  8116   0.209E-02    0.288E-02
DAV:  22    -0.499564795862E+03   -0.10988E-06   -0.11996E-06  4264   0.809E-03
   1 F= -.49956480E+03 E0= -.49956480E+03  d E =-.101735E-10  mag=    12.0000
```

```
  FREE ENERGIE OF THE ION-ELECTRON SYSTEM (eV)
  ---------------------------------------------------
  free  energy   TOTEN  =      -499.56479586 eV

  energy  without entropy=     -499.56479586  energy(sigma->0) =     -499.56479586
 POSITION                                       TOTAL-FORCE (eV/Angst)
 -----------------------------------------------------------------------------------
      0.39592      0.40871      2.43510        -0.073403     -0.009690      0.008536
     -0.96344      0.40871      7.58156        -0.007670     -0.001477     -0.001054
      5.05534     -3.15286      7.87540        -0.003689      0.000094     -0.001198
      6.41470     -3.15286      2.72893        -0.046332     -0.000809     -0.003507
      7.09438     -2.33544      0.15569        -0.003959     -0.002827     -0.003927
      5.73502     -2.33544      5.30216        -0.070055      0.017225      0.016125
     -1.64312     -0.40871     10.15480        -0.002799     -0.004090     -0.006786
     -0.28376     -0.40871      5.00833        -0.082643      0.055308     -0.021985
     -1.35936      2.74415      5.14647        -0.023701      0.033261      0.024941
     -1.35936     -2.74415      5.14647        -0.004516     -0.004546      0.000457
     -0.67968      2.74415      2.57323        -0.018928      0.008914     -0.002174
     -0.67968     -2.74415      2.57323        -0.000914     -0.002590     -0.004892
      0.15530     -1.83997      7.07976        -0.004347     -0.002058      0.003197
      1.51465     -1.83997      1.93329         0.022249     -0.008233      0.002972
      5.29596     -0.90418      3.23074        -0.104353      0.058131     -0.031077
      3.93661     -0.90418      8.37720         0.002324      0.002637     -0.000880
      0.83498      1.83997      4.50652        -0.069819     -0.019894     -0.017728
      0.83498     -3.64833      4.50652         0.005206      0.000209     -0.000001
      4.61629     -4.58412      5.80397        -0.001660     -0.000354      0.000507
      4.61629      0.90418      5.80397         0.015873     -0.008223      0.001301
      3.26047      0.42932      1.62241         0.000319     -0.014683     -0.007612
      1.90111      0.42932      6.76888        -0.002680     -0.011856     -0.003966
      2.87047     -2.31483      6.11484         0.013608     -0.008802      0.005294
      4.22983     -2.31483      0.96837         0.012259      0.007952      0.022790
      2.19079     -3.17347      8.68808         0.012604      0.009754      0.007424
      3.55015     -3.17347      3.54161         0.012854      0.015372      0.008770
      2.58079     -0.42932      4.19565         0.006120     -0.007034     -0.018658
      1.22144     -0.42932      9.34212        -0.008440      0.009800     -0.005437
      2.04595     -1.37207      7.72848        -0.013000      0.001350     -0.002980
      3.40531     -1.37207      2.58201        -0.094620     -0.004949     -0.029287
      2.72563      1.37207      5.15525        -0.079555      0.004702     -0.025539
      2.72563     -4.11622      5.15525        -0.016049     -0.003154     -0.001577
      7.13150     -1.57163      3.87736         0.521955     -0.185979      0.015730
     -2.37887      1.16615      9.00632         0.004220      0.015892      0.014568
     -1.69920     -1.16615      6.43309         0.077663     -0.019800     -0.015113
     -0.33984     -1.16615      1.28662         0.025878      0.080447      0.072766
 -----------------------------------------------------------------------------------
    total drift:                                0.000320      0.000145     -0.000506
```

## Frequencies at the wave vectors that the supercell holds, in THz

(0.500, 0.500, 0.000): 1.80 1.85 2.00 2.52 2.55 2.92 3.06 3.17 3.40 3.95 4.02 4.46 4.49 5.01 5.38 5.53 5.64 5.81 6.13 6.28 6.73 6.80 7.05 7.15 7.38 7.74 7.81 8.10 8.18 8.75 8.83 9.29 9.91 9.93 10.74 10.80 12.04 12.14 12.54 12.67 13.18 13.40 14.26 14.80 14.81 14.86 14.90 15.24 15.32 15.77 17.77 18.19 18.86 18.96

Further known sources of error: the phonons' missing dipole–dipole term.
